# More states and competing phases in DFT: Ba5Eu2Se4O16

DFT here is VASP in r²SCAN+rVV10.

SeO2, as DFT relaxed it:
P42/mbc; a 8.278, b 8.278, c 5.065, α 90.0, β 90.0, γ 90.0
Se 8h 0.293 0.365 0.500
O 8h 0.328 0.559 0.500
O 8g 0.137 0.363 0.250
Se has 3 O at 1.64–1.81 Å.

The relaxation of SeO2 on the coarser k-mesh, printed by the script:
step   energy/eV  volume/Å³  force/(eV/Å)  pressure/GPa  cycles
   1   -223.5078    369.929         0.175        -1.127       9
   2  -223.56247    362.568        0.1992        -0.754      12
   3  -223.62285    347.287        0.0813         0.202      11
   4  -223.62374    347.027        0.0134         0.024      10

VASP's OSZICAR for SeO2, on the final 5×3×3 k-mesh:
       N       E                     dE             d eps       ncg     rms          rms(c)
DAV:   1    -0.223659881978E+03   -0.22366E+03   -0.29389E+00  2592   0.151E+01    0.148E+00
DAV:   2    -0.223638840661E+03    0.21041E-01   -0.26372E-01  2880   0.392E+00    0.798E-01
DAV:   3    -0.223638977102E+03   -0.13644E-03   -0.38000E-02  2712   0.102E+00    0.448E-01
DAV:   4    -0.223639726050E+03   -0.74895E-03   -0.10246E-02  2896   0.667E-01    0.141E-01
DAV:   5    -0.223639560887E+03    0.16516E-03   -0.96161E-04  2992   0.438E-01    0.461E-02
DAV:   6    -0.223639622071E+03   -0.61185E-04   -0.35070E-04  2744   0.103E-01    0.237E-02
DAV:   7    -0.223639632327E+03   -0.10256E-04   -0.19171E-05  1792   0.562E-02    0.816E-03
DAV:   8    -0.223639634573E+03   -0.22463E-05   -0.16170E-05  1200   0.404E-02
   1 F= -.22363963E+03 E0= -.22363963E+03  d E =-.484768E-21

BaO, as DFT relaxed it:
Fm-3m; a 5.522, b 5.522, c 5.522, α 90.0, β 90.0, γ 90.0
Ba 4a 0.000 0.000 0.000
O 4b 0.500 0.000 0.000
Ba has 6 O at 2.76 Å.

The relaxation of BaO on the coarser k-mesh, printed by the script:
step  energy/eV  volume/Å³  force/(eV/Å)  pressure/GPa  cycles
   1   -38.7773     42.511             0        -0.786      10
   2  -38.77823     42.097             0        -0.036      10

VASP's OSZICAR for BaO, on the final 7×7×7 k-mesh:
       N       E                     dE             d eps       ncg     rms          rms(c)
DAV:   1    -0.391787963637E+02   -0.39179E+02   -0.45506E+00  1840   0.563E+00    0.391E+00
DAV:   2    -0.388038422589E+02    0.37495E+00   -0.31919E+00  1936   0.735E+00    0.147E+00
DAV:   3    -0.387804050469E+02    0.23437E-01   -0.15324E-01  1808   0.183E+00    0.409E-01
DAV:   4    -0.387784435471E+02    0.19615E-02   -0.74003E-03  2080   0.539E-01    0.731E-02
DAV:   5    -0.387785032173E+02   -0.59670E-04   -0.31699E-04  1760   0.853E-02    0.468E-02
DAV:   6    -0.387785517079E+02   -0.48491E-04   -0.75481E-05  1984   0.454E-02    0.230E-02
DAV:   7    -0.387785424715E+02    0.92365E-05   -0.14507E-05  1808   0.151E-02    0.677E-03
DAV:   8    -0.387785419918E+02    0.47962E-06   -0.13459E-06  1968   0.588E-03
   1 F= -.38778542E+02 E0= -.38778542E+02  d E =-.312432E-38

Eu2O3, as DFT relaxed it:
Ia-3; a 10.838, b 10.838, c 10.838, α 90.0, β 90.0, γ 90.0
Eu 8b 0.250 0.250 0.250
Eu 24d 0.500 0.750 0.470
O 48e 0.150 0.381 0.388
Eu has 6 O at 2.29–2.37 Å.

The relaxation of Eu2O3 on the coarser k-mesh, printed by the script:
step   energy/eV  volume/Å³  force/(eV/Å)  pressure/GPa  cycles
   1  -890.44415    641.581        0.0349        -1.077      56
   2  -890.45724    635.782        0.0058         0.175      16
   3  -890.46087    636.593        0.0018         0.042      20

VASP's OSZICAR for Eu2O3, on the final 5×5×5 k-mesh:
DAV:   6    -0.101436857326E+04   -0.15169E+01   -0.14910E+01 27495   0.110E+01    0.172E+02
DAV:   7    -0.874163895707E+03    0.14020E+03   -0.18544E+02 23220   0.517E+01    0.147E+02
DAV:   8    -0.893213035696E+03   -0.19049E+02   -0.63563E+01 25605   0.440E+01    0.186E+02
DAV:   9    -0.897097836682E+03   -0.38848E+01   -0.12642E+01 25185   0.126E+01    0.217E+02
DAV:  10    -0.896685482158E+03    0.41235E+00   -0.30916E+00 24735   0.887E+00    0.207E+02
DAV:  11    -0.889740355753E+03    0.69451E+01   -0.12731E+01 24375   0.255E+01    0.168E+02
DAV:  12    -0.900728765861E+03   -0.10988E+02   -0.14618E+01 25890   0.408E+01    0.121E+02
DAV:  13    -0.914745090069E+03   -0.14016E+02   -0.71439E+00 25275   0.843E+00    0.113E+02
DAV:  14    -0.889787987529E+03    0.24957E+02   -0.22694E+01 22695   0.201E+01    0.562E+01
DAV:  15    -0.890687458793E+03   -0.89947E+00   -0.53707E+00 25920   0.144E+01    0.645E+01
DAV:  16    -0.890768476173E+03   -0.81017E-01   -0.99539E-01 21435   0.302E+00    0.702E+01
DAV:  17    -0.890269987547E+03    0.49849E+00   -0.75933E-01 25620   0.397E+00    0.570E+01
DAV:  18    -0.890344927672E+03   -0.74940E-01   -0.15371E+00 26565   0.534E+00    0.416E+01
DAV:  19    -0.890169090694E+03    0.17584E+00   -0.19830E+00 24990   0.137E+01    0.333E+01
DAV:  20    -0.890398491907E+03   -0.22940E+00   -0.72124E-01 24330   0.266E+00    0.393E+01
DAV:  21    -0.890567757591E+03   -0.16927E+00   -0.67337E-02 29085   0.134E+00    0.413E+01
DAV:  22    -0.890510240905E+03    0.57517E-01   -0.79229E-02 25680   0.387E+00    0.399E+01
DAV:  23    -0.890978013359E+03   -0.46777E+00   -0.83176E-01 24510   0.707E+00    0.477E+01
DAV:  24    -0.890881317196E+03    0.96696E-01   -0.16140E-01 25260   0.216E+00    0.384E+01
DAV:  25    -0.890663927250E+03    0.21739E+00   -0.45955E-02 26730   0.214E+00    0.349E+01
DAV:  26    -0.890599550454E+03    0.64377E-01   -0.42848E-02 25995   0.100E+00    0.319E+01
DAV:  27    -0.890866914833E+03   -0.26736E+00   -0.53201E-02 23100   0.185E+00    0.316E+01
DAV:  28    -0.890732202836E+03    0.13471E+00   -0.32653E-02 23910   0.150E+00    0.252E+01
DAV:  29    -0.890626640403E+03    0.10556E+00   -0.30081E-02 25080   0.135E+00    0.208E+01
DAV:  30    -0.890539562617E+03    0.87078E-01   -0.30995E-02 27930   0.110E+00    0.181E+01
DAV:  31    -0.890581743548E+03   -0.42181E-01   -0.12340E-02 21810   0.655E-01    0.177E+01
DAV:  32    -0.890554030843E+03    0.27713E-01   -0.17419E-02 23490   0.857E-01    0.141E+01
DAV:  33    -0.890550208810E+03    0.38220E-02   -0.11113E-02 25905   0.543E-01    0.119E+01
DAV:  34    -0.890549048730E+03    0.11601E-02   -0.26263E-03 23775   0.225E-01    0.121E+01
DAV:  35    -0.890549011400E+03    0.37330E-04   -0.11896E-03 26850   0.168E-01    0.118E+01
DAV:  36    -0.890554418986E+03   -0.54076E-02   -0.18052E-02 24450   0.855E-01    0.960E+00
DAV:  37    -0.890558405002E+03   -0.39860E-02   -0.18217E-02 26475   0.843E-01    0.830E+00
DAV:  38    -0.890549550742E+03    0.88543E-02   -0.13014E-02 26595   0.702E-01    0.733E+00
DAV:  39    -0.890530475281E+03    0.19075E-01   -0.14854E-02 24375   0.943E-01    0.551E+00
DAV:  40    -0.890516578951E+03    0.13896E-01   -0.10391E-02 27300   0.627E-01    0.380E+00
DAV:  41    -0.890502078230E+03    0.14501E-01   -0.67827E-03 25545   0.708E-01    0.271E+00
DAV:  42    -0.890495366546E+03    0.67117E-02   -0.57839E-03 27405   0.446E-01    0.219E+00
DAV:  43    -0.890488831370E+03    0.65352E-02   -0.27939E-03 26055   0.526E-01    0.134E+00
DAV:  44    -0.890484467352E+03    0.43640E-02   -0.38309E-03 29325   0.625E-01    0.152E+00
DAV:  45    -0.890482981885E+03    0.14855E-02   -0.26743E-03 27030   0.305E-01    0.182E+00
DAV:  46    -0.890482852212E+03    0.12967E-03   -0.10082E-03 21465   0.105E-01    0.186E+00
DAV:  47    -0.890483080572E+03   -0.22836E-03   -0.13971E-04 18180   0.791E-02    0.179E+00
DAV:  48    -0.890483281721E+03   -0.20115E-03   -0.72964E-05 19650   0.539E-02    0.166E+00
DAV:  49    -0.890482921699E+03    0.36002E-03   -0.13514E-04 21825   0.129E-01    0.140E+00
DAV:  50    -0.890482099028E+03    0.82267E-03   -0.37796E-04 23850   0.253E-01    0.134E+00
DAV:  51    -0.890481306701E+03    0.79233E-03   -0.98159E-04 26910   0.356E-01    0.136E+00
DAV:  52    -0.890481335305E+03   -0.28604E-04   -0.36765E-04 23145   0.671E-02    0.127E+00
DAV:  53    -0.890481245290E+03    0.90015E-04   -0.23169E-05 13560   0.379E-02    0.128E+00
DAV:  54    -0.890481325119E+03   -0.79829E-04   -0.12479E-05 11295   0.424E-02    0.125E+00
DAV:  55    -0.890481409023E+03   -0.83904E-04   -0.83775E-06  9990   0.344E-02    0.123E+00
DAV:  56    -0.890481245734E+03    0.16329E-03   -0.58146E-05 16245   0.106E-01    0.129E+00
DAV:  57    -0.890481066355E+03    0.17938E-03   -0.32254E-04 23985   0.151E-01    0.176E+00
DAV:  58    -0.890480698795E+03    0.36756E-03   -0.25308E-04 22320   0.173E-01    0.202E+00
DAV:  59    -0.890480482033E+03    0.21676E-03   -0.27847E-04 25695   0.109E-01    0.242E+00
DAV:  60    -0.890480392615E+03    0.89418E-04   -0.12150E-04 20385   0.107E-01    0.284E+00
DAV:  61    -0.890480368633E+03    0.23982E-04   -0.66540E-05 18075   0.461E-02    0.303E+00
DAV:  62    -0.890481001058E+03   -0.63242E-03   -0.12508E-03 22815   0.406E-01    0.238E+00
DAV:  63    -0.890481007703E+03   -0.66453E-05   -0.30734E-04 21435   0.456E-02    0.213E+00
DAV:  64    -0.890480998082E+03    0.96214E-05   -0.24161E-05 13665   0.544E-02
   1 F= -.89048100E+03 E0= -.89046111E+03  d E =-.397762E-01  mag=    96.0001

BaSe, as DFT relaxed it:
Fm-3m; a 6.614, b 6.614, c 6.614, α 90.0, β 90.0, γ 90.0
Ba 4a 0.000 0.000 0.000
Se 4b 0.500 0.000 0.000
Ba has 18 neighbours at 3.31–4.68 Å; Se has 6 neighbours at 3.31 Å.

The relaxation of BaSe on the coarser k-mesh, printed by the script:
step  energy/eV  volume/Å³  force/(eV/Å)  pressure/GPa  cycles
   1  -46.30142     73.068             0        -0.404      10
   2  -46.30151     71.617             0         0.407      10
   3  -46.30238     72.323             0         0.003      11

VASP's OSZICAR for BaSe, on the final 6×6×6 k-mesh:
       N       E                     dE             d eps       ncg     rms          rms(c)
DAV:   1    -0.463206572801E+02   -0.46321E+02   -0.75033E-01  1344   0.296E+00    0.831E-01
DAV:   2    -0.463046094595E+02    0.16048E-01   -0.39277E-02  1504   0.647E-01    0.416E-01
DAV:   3    -0.463028068914E+02    0.18026E-02   -0.14346E-02  1648   0.348E-01    0.124E-01
DAV:   4    -0.463030315279E+02   -0.22464E-03   -0.15278E-03  1104   0.133E-01    0.373E-02
DAV:   5    -0.463030415159E+02   -0.99880E-05   -0.19468E-04  1600   0.441E-02    0.153E-02
DAV:   6    -0.463030423182E+02   -0.80223E-06   -0.25565E-05  1488   0.198E-02    0.326E-03
DAV:   7    -0.463030428376E+02   -0.51945E-06   -0.29882E-06  1584   0.655E-03
   1 F= -.46303043E+02 E0= -.46303043E+02  d E =-.691299E-14

BaSeO4, as DFT relaxed it:
Pnma; a 9.010, b 5.637, c 7.334, α 90.0, β 90.0, γ 90.0
Ba 4c 0.681 0.250 0.341
Se 4c 0.566 0.250 0.815
O 8d 0.418 0.513 0.318
O 4c 0.903 0.250 0.587
O 4c 0.206 0.250 0.540
Ba has 10 O at 2.69–3.12 Å; Se has 4 O at 1.64–1.66 Å.

The relaxation of BaSeO4 on the coarser k-mesh, printed by the script:
step   energy/eV  volume/Å³  force/(eV/Å)  pressure/GPa  cycles
   1   -304.5142    380.927        0.1241        -0.702       8
   2  -304.54549    373.357        0.1278         0.352      10
   3   -304.5625    372.026        0.0541         -0.07      10
   4  -304.56322    372.511         0.007        -0.039      12

VASP's OSZICAR for BaSeO4, on the final 4×3×3 k-mesh:
       N       E                     dE             d eps       ncg     rms          rms(c)
DAV:   1    -0.304557390367E+03   -0.30456E+03   -0.40992E+00  3720   0.161E+01    0.165E+00
DAV:   2    -0.304567817267E+03   -0.10427E-01   -0.33671E-01  4432   0.347E+00    0.106E+00
DAV:   3    -0.304563597776E+03    0.42195E-02   -0.34018E-02  4064   0.864E-01    0.285E-01
DAV:   4    -0.304563956830E+03   -0.35905E-03   -0.56895E-03  4352   0.478E-01    0.126E-01
DAV:   5    -0.304564054793E+03   -0.97963E-04   -0.58112E-04  4368   0.144E-01    0.674E-02
DAV:   6    -0.304564139045E+03   -0.84252E-04   -0.97172E-05  4288   0.564E-02    0.132E-02
DAV:   7    -0.304564144907E+03   -0.58615E-05   -0.46867E-06  2496   0.312E-02
   1 F= -.30456414E+03 E0= -.30456414E+03  d E =-.905029E-30

Ba3SeO6, as DFT relaxed it:
R-3; a 6.102, b 6.102, c 14.571, α 90.0, β 90.0, γ 120.0
Ba 6c 0.333 0.667 0.919
Ba 3a 0.000 0.000 0.000
Se 3b 0.333 0.667 0.167
O 18f 0.609 0.848 0.095
Ba has 6 or 12 O at 2.50–3.34 Å; Se has 6 O at 1.81 Å.

The relaxation of Ba3SeO6 on the coarser k-mesh, printed by the script:
step   energy/eV  volume/Å³  force/(eV/Å)  pressure/GPa  cycles
   1  -153.91972    158.422        0.1365         -1.07       8
   2  -153.93088    156.625        0.0107        -0.037      12

VASP's OSZICAR for Ba3SeO6, on the final 5×5×5 k-mesh:
       N       E                     dE             d eps       ncg     rms          rms(c)
DAV:   1    -0.153946461372E+03   -0.15395E+03   -0.28657E+00  3536   0.176E+01    0.173E+00
DAV:   2    -0.153931743224E+03    0.14718E-01   -0.16487E-01  4200   0.429E+00    0.799E-01
DAV:   3    -0.153931043258E+03    0.69997E-03   -0.10681E-02  4080   0.897E-01    0.404E-01
DAV:   4    -0.153930919768E+03    0.12349E-03   -0.38866E-03  3568   0.388E-01    0.671E-02
DAV:   5    -0.153930970748E+03   -0.50980E-04   -0.48762E-04  3912   0.191E-01    0.428E-02
DAV:   6    -0.153930987555E+03   -0.16807E-04   -0.44815E-05  4224   0.520E-02    0.195E-02
DAV:   7    -0.153930995466E+03   -0.79112E-05   -0.11760E-05  3280   0.219E-02    0.339E-03
DAV:   8    -0.153930994736E+03    0.72947E-06   -0.91046E-07  2168   0.147E-02
   1 F= -.15393099E+03 E0= -.15393099E+03  d E =-.238863E-26

Ba2SeO5, as DFT relaxed it:
I4mm; a 5.957, b 5.957, c 7.602, α 90.0, β 90.0, γ 90.0
Ba 4b 0.000 0.500 0.243
Se 2a 0.000 0.000 0.970
O 8c 0.294 0.706 0.518
O 2a 0.000 0.000 0.749
Ba has 10 O at 2.74–2.99 Å; Se has 5 O at 1.68–1.77 Å.

The relaxation of Ba2SeO5 on the coarser k-mesh, printed by the script:
step   energy/eV  volume/Å³  force/(eV/Å)  pressure/GPa  cycles
   1  -114.72582    137.059        0.3544        -0.739       8
   2  -114.73233    134.336        0.3651         0.466      10
   3  -114.73687    134.806        0.0389         0.019       9
   4  -114.73687     134.86        0.0018        -0.062      14

VASP's OSZICAR for Ba2SeO5, on the final 5×5×6 k-mesh:
       N       E                     dE             d eps       ncg     rms          rms(c)
DAV:   1    -0.114739631892E+03   -0.11474E+03   -0.20403E+00  5360   0.176E+01    0.135E+00
DAV:   2    -0.114738746315E+03    0.88558E-03   -0.16371E-01  7520   0.562E+00    0.684E-01
DAV:   3    -0.114737162071E+03    0.15842E-02   -0.51776E-03  6472   0.691E-01    0.343E-01
DAV:   4    -0.114736972962E+03    0.18911E-03   -0.35878E-03  6504   0.426E-01    0.642E-02
DAV:   5    -0.114737011292E+03   -0.38331E-04   -0.34509E-04  6864   0.200E-01    0.510E-02
DAV:   6    -0.114737035586E+03   -0.24294E-04   -0.65508E-05  7136   0.629E-02    0.152E-02
DAV:   7    -0.114737038701E+03   -0.31152E-05   -0.15761E-05  6032   0.448E-02    0.410E-03
DAV:   8    -0.114737038836E+03   -0.13494E-06   -0.16905E-06  3896   0.157E-02
   1 F= -.11473704E+03 E0= -.11473704E+03  d E =-.315277E-12

Ba3Eu4O9, as DFT relaxed it:
R3; a 6.154, b 6.154, c 25.993, α 90.0, β 90.0, γ 120.0
Ba 3a 0.333 0.667 0.259
Ba 3a 0.000 0.000 0.166
Ba 3a 0.667 0.333 0.332
Eu 3a 0.000 0.000 0.300
Eu 3a 0.667 0.333 0.071
Eu 3a 0.667 0.333 0.196
Eu 3a 0.333 0.667 0.093
O 9b 0.010 0.441 0.022
O 9b 0.981 0.402 0.136
O 9b 0.902 0.663 0.249
Ba has 6 O at 2.65–3.12 Å; Eu has 6 O at 2.26–2.55 Å.

The relaxation of Ba3Eu4O9 on the coarser k-mesh, printed by the script:
step   energy/eV  volume/Å³  force/(eV/Å)  pressure/GPa  cycles
   1  -338.24148    287.079        0.3346         -0.91       5
   2  -338.27846    284.561        0.0801        -0.057      44
   3  -338.27684    283.677        0.0645         0.096      25
   4  -338.28078    284.178        0.0153         0.077      21

VASP's OSZICAR for Ba3Eu4O9, on the final 7×7×4 k-mesh:
       N       E                     dE             d eps       ncg     rms          rms(c)
DAV:   1    -0.338314976084E+03   -0.33831E+03   -0.44586E-04 74745   0.781E-02    0.211E-01
DAV:   2    -0.338315086499E+03   -0.11041E-03   -0.19141E-03 69225   0.187E-01    0.434E-01
DAV:   3    -0.338314938043E+03    0.14846E-03   -0.82480E-04 66030   0.117E-01    0.113E-01
DAV:   4    -0.338314951139E+03   -0.13096E-04   -0.21555E-05 54795   0.286E-02    0.903E-02
DAV:   5    -0.338314952563E+03   -0.14243E-05   -0.49191E-06 40110   0.126E-02
   1 F= -.33831495E+03 E0= -.33828077E+03  d E =-.683657E-01  mag=    24.0000

Ba2Eu2O5, as DFT relaxed it:
Pbam; a 6.179, b 11.892, c 4.460, α 90.0, β 90.0, γ 90.0
Ba 4g 0.719 0.385 0.000
Eu 4h 0.734 0.135 0.500
O 2b 0.500 0.500 0.500
O 4h 0.614 0.802 0.500
O 4g 0.700 0.110 0.000
Ba has 6 O at 2.64–2.97 Å; Eu has 5 O at 2.19–2.30 Å.

The relaxation of Ba2Eu2O5 on the coarser k-mesh, printed by the script:
step   energy/eV  volume/Å³  force/(eV/Å)  pressure/GPa  cycles
   1  -376.57585    334.905        0.0802        -0.823      48
   2  -376.63447    328.232        0.2076         0.614      47
   3  -376.64426    321.576        0.1302         1.991      25
   4  -376.67094    321.595        0.1271         1.512      26
   5  -376.69489    321.818        0.0808         1.182      25
   6  -376.71331    323.044        0.0367         0.902      24
   7  -376.71758    323.372        0.0079         0.691      22
   8  -376.71738    323.372        0.0093         0.787      49
   9  -376.73112    329.375        0.0256        -0.414      31
  10  -376.73351    327.974        0.0133        -0.191      21
  11  -376.73286     326.68        0.0045         0.079      19
  12   -376.7338    327.125        0.0058         0.148      22
  13  -376.70366    334.012        0.0645        -1.189      31
  14  -376.73433    327.735        0.0042         0.004      25

VASP's OSZICAR for Ba2Eu2O5, on the final 8×6×3 k-mesh:
       N       E                     dE             d eps       ncg     rms          rms(c)
DAV:   1     0.271946216915E+04    0.27195E+04   -0.73811E+04 20800   0.190E+03
DAV:   2     0.513128415827E+03   -0.22063E+04   -0.20371E+04 23220   0.674E+02
DAV:   3    -0.285461828234E+03   -0.79859E+03   -0.70932E+03 32100   0.320E+02
DAV:   4    -0.431294721172E+03   -0.14583E+03   -0.14072E+03 34390   0.171E+02
DAV:   5    -0.440100663787E+03   -0.88059E+01   -0.86104E+01 37680   0.519E+01
DAV:   6    -0.440667715744E+03   -0.56705E+00   -0.56157E+00 39310   0.127E+01    0.948E+01
DAV:   7    -0.376438061645E+03    0.64230E+02   -0.51525E+01 33480   0.429E+01    0.734E+01
DAV:   8    -0.377173106044E+03   -0.73504E+00   -0.29013E+01 35550   0.267E+01    0.831E+01
DAV:   9    -0.378540179036E+03   -0.13671E+01   -0.38340E+00 34720   0.106E+01    0.990E+01
DAV:  10    -0.381387535588E+03   -0.28474E+01   -0.91297E+00 34950   0.203E+01    0.952E+01
DAV:  11    -0.377331510723E+03    0.40560E+01   -0.41422E+00 32590   0.291E+01    0.895E+01
DAV:  12    -0.377429831594E+03   -0.98321E-01   -0.12448E+00 34670   0.502E+00    0.743E+01
DAV:  13    -0.376891372051E+03    0.53846E+00   -0.43669E-01 35850   0.815E+00    0.690E+01
DAV:  14    -0.376848865342E+03    0.42507E-01   -0.29488E-01 38890   0.227E+00    0.574E+01
DAV:  15    -0.376749757977E+03    0.99107E-01   -0.10881E-01 33420   0.287E+00    0.474E+01
DAV:  16    -0.376730778656E+03    0.18979E-01   -0.84205E-02 37850   0.155E+00    0.386E+01
DAV:  17    -0.376731669689E+03   -0.89103E-03   -0.41734E-02 37460   0.132E+00    0.332E+01
DAV:  18    -0.376722153343E+03    0.95163E-02   -0.57121E-02 36050   0.154E+00    0.278E+01
DAV:  19    -0.376710819472E+03    0.11334E-01   -0.56953E-02 37820   0.193E+00    0.306E+01
DAV:  20    -0.376723066116E+03   -0.12247E-01   -0.94416E-03 37340   0.902E-01    0.301E+01
DAV:  21    -0.376714694593E+03    0.83715E-02   -0.60052E-03 36650   0.764E-01    0.306E+01
DAV:  22    -0.376755009788E+03   -0.40315E-01   -0.44362E-01 33000   0.645E+00    0.237E+01
DAV:  23    -0.376764844863E+03   -0.98351E-02   -0.38335E-02 30670   0.105E+00    0.244E+01
DAV:  24    -0.376763644582E+03    0.12003E-02   -0.58223E-03 40150   0.429E-01    0.244E+01
DAV:  25    -0.376748467738E+03    0.15177E-01   -0.11545E-02 34700   0.104E+00    0.203E+01
DAV:  26    -0.376734897520E+03    0.13570E-01   -0.14520E-02 37830   0.102E+00    0.168E+01
DAV:  27    -0.376732397517E+03    0.25000E-02   -0.16082E-02 36340   0.112E+00    0.120E+01
DAV:  28    -0.376727530706E+03    0.48668E-02   -0.73921E-03 38180   0.634E-01    0.101E+01
DAV:  29    -0.376738592195E+03   -0.11061E-01   -0.11573E-02 33980   0.130E+00    0.946E+00
DAV:  30    -0.376740249297E+03   -0.16571E-02   -0.48169E-03 36260   0.566E-01    0.917E+00
DAV:  31    -0.376745887169E+03   -0.56379E-02   -0.84453E-03 33740   0.996E-01    0.759E+00
DAV:  32    -0.376745155031E+03    0.73214E-03   -0.33362E-03 33370   0.582E-01    0.781E+00
DAV:  33    -0.376745299322E+03   -0.14429E-03   -0.63115E-04 35230   0.157E-01    0.765E+00
DAV:  34    -0.376744905000E+03    0.39432E-03   -0.28715E-04 34040   0.152E-01    0.754E+00
DAV:  35    -0.376743919169E+03    0.98583E-03   -0.53954E-04 32950   0.264E-01    0.735E+00
DAV:  36    -0.376744173360E+03   -0.25419E-03   -0.33794E-04 34300   0.164E-01    0.681E+00
DAV:  37    -0.376744940243E+03   -0.76688E-03   -0.31551E-04 35230   0.101E-01    0.607E+00
DAV:  38    -0.376745085192E+03   -0.14495E-03   -0.27125E-04 35670   0.129E-01    0.584E+00
DAV:  39    -0.376745891287E+03   -0.80609E-03   -0.99279E-05 31470   0.110E-01    0.568E+00
DAV:  40    -0.376747107205E+03   -0.12159E-02   -0.22851E-04 34570   0.154E-01    0.547E+00
DAV:  41    -0.376749555304E+03   -0.24481E-02   -0.79800E-04 33860   0.240E-01    0.489E+00
DAV:  42    -0.376754419508E+03   -0.48642E-02   -0.40999E-03 33410   0.712E-01    0.394E+00
DAV:  43    -0.376757891753E+03   -0.34722E-02   -0.47374E-03 34900   0.601E-01    0.334E+00
DAV:  44    -0.376758636745E+03   -0.74499E-03   -0.11153E-03 30040   0.176E-01    0.332E+00
DAV:  45    -0.376758598659E+03    0.38086E-04   -0.11045E-04 30270   0.578E-02    0.333E+00
DAV:  46    -0.376758979958E+03   -0.38130E-03   -0.69902E-05 33230   0.788E-02    0.327E+00
DAV:  47    -0.376760869726E+03   -0.18898E-02   -0.12038E-03 34320   0.369E-01    0.257E+00
DAV:  48    -0.376762111481E+03   -0.12418E-02   -0.12484E-03 36440   0.267E-01    0.207E+00
DAV:  49    -0.376763494487E+03   -0.13830E-02   -0.20930E-03 33010   0.529E-01    0.120E+00
DAV:  50    -0.376764156899E+03   -0.66241E-03   -0.20120E-03 35730   0.359E-01    0.568E-01
DAV:  51    -0.376764400805E+03   -0.24391E-03   -0.43821E-04 32000   0.121E-01    0.329E-01
DAV:  52    -0.376764462659E+03   -0.61854E-04   -0.13555E-04 36490   0.862E-02    0.152E-01
DAV:  53    -0.376764491682E+03   -0.29023E-04   -0.82590E-05 34060   0.845E-02    0.136E-01
DAV:  54    -0.376764499005E+03   -0.73234E-05   -0.46360E-05 31430   0.424E-02    0.170E-01
DAV:  55    -0.376764491313E+03    0.76917E-05   -0.20564E-05 24900   0.540E-02    0.229E-01
DAV:  56    -0.376764496637E+03   -0.53235E-05   -0.20583E-05 23040   0.734E-02
   1 F= -.37676450E+03 E0= -.37673475E+03  d E =-.594892E-01  mag=    24.0000

Eu6SeO12, as DFT relaxed it:
R-3; a 9.802, b 9.802, c 9.488, α 90.0, β 90.0, γ 120.0
Eu 18f 0.743 0.951 0.652
Se 3a 0.000 0.000 0.000
O 18f 0.463 0.841 0.561
O 18f 0.772 0.966 0.404
Eu has 7 O at 2.20–2.59 Å; Se has 6 O at 1.84 Å.

The relaxation of Eu6SeO12 on the coarser k-mesh, printed by the script:
step   energy/eV  volume/Å³  force/(eV/Å)  pressure/GPa  cycles
   1  -369.80172    265.532        0.0957        -1.204      37
   2  -369.82147    263.062        0.0256         0.051      21
   3  -369.82146    263.155         0.004         0.006      18

VASP's OSZICAR for Eu6SeO12, on the final 4×4×4 k-mesh:
       N       E                     dE             d eps       ncg     rms          rms(c)
DAV:   1     0.293678640055E+04    0.29368E+04   -0.80713E+04  8731   0.218E+03
DAV:   2     0.626398409174E+03   -0.23104E+04   -0.19598E+04  8352   0.686E+02
DAV:   3    -0.250564882203E+03   -0.87696E+03   -0.72081E+03 10798   0.336E+02
DAV:   4    -0.415989075019E+03   -0.16542E+03   -0.15684E+03 11365   0.156E+02
DAV:   5    -0.425749515647E+03   -0.97604E+01   -0.93281E+01 13144   0.469E+01
DAV:   6    -0.426355112333E+03   -0.60560E+00   -0.59641E+00 14584   0.107E+01    0.110E+02
DAV:   7    -0.364940096392E+03    0.61415E+02   -0.77756E+01 12280   0.517E+01    0.924E+01
DAV:   8    -0.369202787827E+03   -0.42627E+01   -0.16484E+01 13056   0.184E+01    0.112E+02
DAV:   9    -0.369288345531E+03   -0.85558E-01   -0.25223E+00 12032   0.757E+00    0.132E+02
DAV:  10    -0.371215836883E+03   -0.19275E+01   -0.13149E+01 13264   0.257E+01    0.717E+01
DAV:  11    -0.369961044900E+03    0.12548E+01   -0.40085E+00 11856   0.220E+01    0.626E+01
DAV:  12    -0.369924948933E+03    0.36096E-01   -0.83222E-01 14456   0.504E+00    0.370E+01
DAV:  13    -0.370086485450E+03   -0.16154E+00   -0.24467E-01 15504   0.308E+00    0.294E+01
DAV:  14    -0.369948890019E+03    0.13760E+00   -0.35613E-01 13712   0.685E+00    0.172E+01
DAV:  15    -0.369892842862E+03    0.56047E-01   -0.22120E-01 14896   0.361E+00    0.732E+00
DAV:  16    -0.369851799829E+03    0.41043E-01   -0.14498E-01 15096   0.365E+00    0.776E+00
DAV:  17    -0.369819706890E+03    0.32093E-01   -0.10576E-01 13760   0.308E+00    0.596E+00
DAV:  18    -0.369812461452E+03    0.72454E-02   -0.37726E-02 13752   0.157E+00    0.199E+00
DAV:  19    -0.369830834992E+03   -0.18374E-01   -0.70413E-02 13904   0.233E+00    0.270E+00
DAV:  20    -0.369829598391E+03    0.12366E-02   -0.91858E-03 12800   0.693E-01    0.249E+00
DAV:  21    -0.369822175135E+03    0.74233E-02   -0.67339E-03 13936   0.110E+00    0.178E+00
DAV:  22    -0.369820615599E+03    0.15595E-02   -0.15117E-02 14160   0.132E+00    0.646E-01
DAV:  23    -0.369821213394E+03   -0.59780E-03   -0.68127E-03 13856   0.458E-01    0.105E+00
DAV:  24    -0.369821328162E+03   -0.11477E-03   -0.14257E-03 14104   0.219E-01    0.823E-01
DAV:  25    -0.369821267925E+03    0.60237E-04   -0.72432E-04 13632   0.304E-01    0.690E-01
DAV:  26    -0.369821247774E+03    0.20151E-04   -0.78465E-04 14816   0.261E-01    0.386E-01
DAV:  27    -0.369821212763E+03    0.35011E-04   -0.38742E-04 14424   0.131E-01    0.420E-01
DAV:  28    -0.369821161746E+03    0.51018E-04   -0.15955E-04 14424   0.142E-01    0.326E-01
DAV:  29    -0.369821217860E+03   -0.56114E-04   -0.16828E-04 14504   0.132E-01    0.229E-01
DAV:  30    -0.369821237024E+03   -0.19164E-04   -0.82469E-05 12888   0.749E-02    0.240E-01
DAV:  31    -0.369821242140E+03   -0.51157E-05   -0.31420E-05  8048   0.416E-02
   1 F= -.36982124E+03 E0= -.36982124E+03  d E =-.327656E-09  mag=    36.0008
